# More states and competing phases in DFT: CsPoF3

DFT here is VASP in r²SCAN+rVV10.

S9, as DFT relaxed it:
P1; a 6.357, b 6.612, c 12.269, α 75.1, β 89.0, γ 88.8
Cs 0.446 0.780 0.749
Cs 0.945 0.250 0.743
Cs 0.450 0.416 0.441
Cs 0.933 0.602 0.044
Po 0.090 0.930 0.252
Po 0.650 0.063 0.229
Po 0.437 0.176 0.960
Po 0.950 0.845 0.534
F 0.190 0.619 0.586
F 0.715 0.615 0.579
F 0.208 0.957 0.943
F 0.217 0.426 0.904
F 0.667 0.411 0.913
F 0.173 0.063 0.557
F 0.442 0.226 0.786
F 0.720 0.069 0.557
F 0.212 0.215 0.126
F 0.992 0.642 0.386
F 0.941 0.791 0.706
F 0.666 0.955 0.931
Cs has 5 or 12 F at 2.88–3.58 Å; Po has 2 or 5 F at 2.05–3.65 Å.

The relaxation of S9 on the coarser k-mesh, printed by the script:
step   energy/eV  volume/Å³  force/(eV/Å)  pressure/GPa  cycles
   1  -421.88365    510.827        1.0399        -0.811      12
   2  -421.87593    500.662        1.1526        -0.474      12
   3  -421.74261    500.612        1.4366         1.003      13
   4  -421.96043    502.661        0.5448        -0.269      12
   5  -421.93685    501.041        0.5289         0.361      12
   6  -421.97708    500.275        0.6653         0.167      12
   7  -421.97619    503.255        0.5596         0.099      13
   8  -421.96594     498.74        0.5666         0.183      12
   9  -421.91454    508.236        0.9879        -0.128      13
  10  -421.99171    501.633        0.2753        -0.169      17
  11   -421.9633    503.721        0.9316        -0.006      14
  12   -421.9976    501.191          0.41         0.122      17
  13  -422.02816    500.359        0.1748         0.021      12
  14  -422.02639    502.104        0.2306        -0.066      12
  15  -422.03189    499.636        0.1922         0.029      11
  16  -422.02855    501.674        0.3542        -0.035      13
  17   -422.0417    501.071        0.1942         0.002      10
  18   -422.0449    500.625        0.1099        -0.032      10
  19   -422.0509    500.185        0.1512        -0.016      13
  20  -422.06649    499.085         0.186         0.062      11
  21  -422.07399    498.799        0.3021         0.086      11
  22  -422.08959    499.655        0.2022         0.055      12
  23  -422.10367    499.984        0.1192         0.011      10
  24   -422.1056    501.383        0.1075        -0.008      12
  25  -422.10416    501.383        0.1054        -0.016      11
  26  -422.07128    491.412        0.5744         0.428      12
  27  -422.10145     499.98        0.2443         0.092      12
  28  -422.08361    502.164        0.4029        -0.041      11
  29  -422.09935    502.785        0.2635        -0.155      12
  30  -422.09802    499.779        0.2509         0.147      10
  31  -422.10661    501.612        0.0854         0.017      11
  32   -422.1058    502.361        0.2104        -0.096      12
  33  -422.10833     500.59        0.1072         0.024      12
  34  -422.10869    501.915        0.1051        -0.043      14
  35  -422.10985    501.276        0.0545         0.016      11
  36  -422.10965    502.101        0.0644         0.046      10
  37  -422.11019    502.956        0.0435        -0.063      13
  38  -422.11045    501.877        0.0688        -0.003      11
  39  -422.11113    502.403        0.0363          0.02      10
  40   -422.1108    504.039        0.0483        -0.107      11
  41  -422.11172     503.04         0.054        -0.072      12
  42  -422.11215     503.25        0.0549        -0.006      10
  43  -422.11261     503.24         0.026        -0.043      11
  44  -422.11296    502.592        0.0268        -0.038      11
  45  -422.11315    502.463        0.0174        -0.018      11
  46  -421.80858    502.463        0.8004         0.131      11
  47  -421.77964    512.566        0.8299        -0.091      12
  48  -421.85876    502.827         0.507         0.048      12
  49  -421.79518    502.276        1.0835         0.138      12
  50  -421.87509    506.545        0.6508         0.046      13
  51   -421.9175     505.12        0.3749         0.235      14
  52  -421.93561    503.265        0.5208        -0.039      13
  53  -421.92896    503.381        0.6227        -0.044      12
  54  -421.95406    503.925        0.6782         0.087      12
  55  -421.98921    504.191        0.2167        -0.013      11
  56  -422.00043    501.943        0.1413         0.079      12
  57  -422.00735    505.523        0.1524        -0.205      12
  58  -422.02051    502.227         0.211         0.108      10
  59  -422.02474    503.816        0.1335        -0.056      11
  60  -422.02803    503.492        0.0484         -0.02      10
  61  -422.02929    503.053        0.0996         0.019      11
  62  -422.03126    503.157        0.0784        -0.055      12
  63  -422.03356    501.774         0.054        -0.035      11
  64  -422.03542    499.828        0.0581         0.037      10
  65  -422.03607    500.555        0.0206        -0.022      12
  66  -422.03664    499.876        0.0348         0.009      12
  67  -422.03739    499.569        0.0376        -0.017      12
  68  -422.03759    498.302        0.0247        -0.029      11
  69  -422.03811    498.295        0.0127         0.027      10

VASP's OSZICAR for S9, on the final 4×4×2 k-mesh:
       N       E                     dE             d eps       ncg     rms          rms(c)
DAV:   1    -0.422106006723E+03   -0.42211E+03   -0.38618E+00  7545   0.156E+01    0.282E+00
DAV:   2    -0.422059784394E+03    0.46222E-01   -0.49532E-01  9480   0.590E+00    0.208E+00
DAV:   3    -0.422045945775E+03    0.13839E-01   -0.76510E-02  9675   0.188E+00    0.115E+00
DAV:   4    -0.422041254318E+03    0.46915E-02   -0.24065E-02  9795   0.117E+00    0.460E-01
DAV:   5    -0.422038804058E+03    0.24503E-02   -0.54926E-03  9570   0.522E-01    0.110E-01
DAV:   6    -0.422038384064E+03    0.41999E-03   -0.20692E-03  9615   0.248E-01    0.802E-02
DAV:   7    -0.422038063902E+03    0.32016E-03   -0.71137E-04  9000   0.182E-01    0.378E-02
DAV:   8    -0.422038021526E+03    0.42376E-04   -0.28352E-04  8955   0.908E-02    0.452E-02
DAV:   9    -0.422038013520E+03    0.80060E-05   -0.10372E-04  8595   0.566E-02    0.242E-02
DAV:  10    -0.422038009625E+03    0.38950E-05   -0.31827E-05  6090   0.337E-02
   1 F= -.42203801E+03 E0= -.42203801E+03  d E =-.202343E-12

S14, as DFT relaxed it:
P1; a 6.355, b 6.625, c 12.279, α 75.0, β 88.9, γ 88.9
Cs 0.462 0.537 0.762
Cs 0.960 0.007 0.755
Cs 0.948 0.357 0.056
Cs 0.467 0.176 0.454
Po 0.100 0.687 0.265
Po 0.660 0.821 0.241
Po 0.451 0.932 0.972
Po 0.966 0.603 0.547
F 0.736 0.827 0.569
F 0.191 0.821 0.569
F 0.682 0.167 0.926
F 0.681 0.712 0.945
F 0.223 0.712 0.955
F 0.731 0.373 0.593
F 0.458 0.981 0.798
F 0.206 0.377 0.598
F 0.005 0.399 0.399
F 0.223 0.971 0.137
F 0.957 0.550 0.719
F 0.232 0.182 0.916
Cs has 5 to 12 F at 2.87–3.51 Å; Po has 2 or 5 F at 2.05–3.67 Å.

The relaxation of S14 on the coarser k-mesh, printed by the script:
step   energy/eV  volume/Å³  force/(eV/Å)  pressure/GPa  cycles
   1  -421.83099    510.713        0.9578        -0.831      12
   2  -421.84146    500.564        0.9059        -0.418      11
   3  -421.83543    494.165        1.1675         0.673      16
   4  -421.89019    501.108        0.4956         0.108      12
   5  -421.85828    503.782        1.1204         0.367      12
   6  -421.89861     495.97        0.8524        -0.214      15
   7  -421.91177    505.849        0.6907         0.021      13
   8   -421.9264    502.157         0.606         -0.05      15
   9  -421.95106    500.481        0.6559         0.194      12
  10  -421.93862    502.577         0.491        -0.138      12
  11  -421.92582    503.968        1.0726        -0.115      12
  12  -421.98447    501.316        0.5179        -0.147      12
  13  -421.97979    505.622        0.6305        -0.086      12
  14  -422.00555    501.927        0.6785          0.06      12
  15   -422.0155    502.066        0.4261         -0.02      12
  16  -422.01779    503.134        0.4949        -0.097      13
  17   -422.0426    501.856        0.3562        -0.015      11
  18  -422.04777    500.572        0.2325        -0.009      11
  19  -422.05141    498.992        0.3107         0.193      13
  20  -422.05971    504.607        0.4405        -0.074      13
  21  -422.07237    502.327        0.1323        -0.029      11
  22  -422.07852    500.493        0.1437         0.044      11
  23  -422.08497    501.405        0.1361         0.058      14
  24  -422.08971    501.777        0.1268         0.046      12
  25  -422.09447    502.253        0.0869          0.01      12
  26  -422.09723        503        0.1188         0.007      11
  27  -422.10037    503.357        0.0797        -0.002      12
  28   -422.1026    504.001        0.0539        -0.057      10
  29  -422.10417    503.993        0.0347        -0.062      11
  30  -422.10565    503.897        0.0654        -0.094      12
  31  -422.10715    503.486        0.0461        -0.043      10
  32  -422.10996    503.626        0.0688         -0.07      12
  33   -422.1114    502.834        0.0993        -0.007      12
  34  -422.11202    502.807        0.0288        -0.008      12
  35  -422.11255    503.178        0.0235        -0.015      11
  36   -422.1128     503.42        0.0185        -0.044      13
  37  -421.81184     503.42        0.7917         0.106      11
  38  -421.77881    493.409        0.7437         0.341      12
  39  -421.84991    502.201        0.5372         0.098      13
  40  -421.87509    504.086         0.493         0.015      13
  41   -421.8508    513.304        0.9004         -0.34      12
  42   -421.8848     505.18        0.7224         0.027      15
  43  -421.92491    501.153        0.3986          0.41      13
  44  -421.94342    511.515        0.6064        -0.457      12
  45  -421.96823    505.486        0.2291         0.013      11
  46  -421.98714    503.283        0.2186          0.05      11
  47   -421.9991    504.429        0.2218        -0.016      12
  48  -422.03262    504.429        0.2422        -0.047      11
  49  -422.00711    494.389        0.3985         0.374      10
  50  -421.98613    503.551        0.4829         0.306      12
  51  -422.00965    503.287        0.6917        -0.183      12
  52  -421.99458    497.559        0.6325         0.356      12
  53  -422.02913    502.338        0.3727        -0.254      11
  54  -422.05976    503.445        0.1888        -0.004      12
  55  -422.05943    499.687        0.2732         0.001      12
  56  -422.07523    502.038        0.2242        -0.001      13
  57  -422.07374    499.497        0.4215        -0.037      11
  58  -422.08502    502.866        0.2975        -0.154      13
  59  -422.08959    500.571        0.4459         0.166      10
  60  -422.09914    503.633        0.1912        -0.133      11
  61  -422.08556    501.009        0.4349          0.12      10
  62    -422.106    502.837        0.0796        -0.021      13
  63  -422.10677    502.352         0.132         0.072      11
  64  -422.10842    502.923        0.0565         0.027      12
  65  -422.10905    503.794        0.0737        -0.028      13
  66  -422.10976    503.564        0.0392         -0.01      11
  67  -422.11014    503.054        0.0421         0.012      11
  68  -422.11059    502.989        0.0387        -0.013      12
  69  -422.11103    502.272        0.0386          0.06      10
  70  -422.11128    503.092        0.0223        -0.001      12
  71  -422.11152    503.467        0.0154         0.027      11
  72  -421.81654    503.467        0.7634         0.123      11
  73   -421.7899    513.584         0.769        -0.151      13
  74  -421.81646    503.563        0.8486        -0.006      12
  75  -421.87201    501.972        0.7679         0.176      13
  76  -421.79864    510.301        1.7088         -0.37      13
  77  -421.80016    504.568        1.2276        -0.094      15
  78  -421.91625     504.67        0.4896          0.15      12
  79  -421.92583    509.531        0.6086        -0.402      12
  80   -421.9557     503.56        0.2274          0.06      12
  81  -421.96773    504.834        0.2741        -0.005      12
  82   -421.9839    503.592        0.1684         0.058      10
  83  -421.99725     505.45        0.2373        -0.104      11
  84  -422.01293    503.736        0.1477        -0.051      10
  85  -422.02288    504.576        0.2051        -0.022      12
  86  -422.02717    503.848        0.1817        -0.009      11
  87     -422.03     503.44        0.0523        -0.033      11
  88   -422.0324    502.911        0.0605        -0.046      13
  89  -422.03453    500.554        0.0844         0.027      10
  90   -422.0353    501.398        0.0264        -0.022      12
  91  -422.03594    500.781        0.0197         0.005      11
  92  -422.03674    500.013        0.0366             0      11
  93  -422.03727     498.93        0.0346         0.037      11
  94  -422.03747    499.117         0.015         0.034      11

VASP's OSZICAR for S14, on the final 4×4×2 k-mesh:
       N       E                     dE             d eps       ncg     rms          rms(c)
DAV:   1    -0.422110533336E+03   -0.42211E+03   -0.38551E+00  7650   0.155E+01    0.287E+00
DAV:   2    -0.422058210567E+03    0.52323E-01   -0.50789E-01  9630   0.608E+00    0.207E+00
DAV:   3    -0.422045109484E+03    0.13101E-01   -0.76592E-02  9570   0.182E+00    0.118E+00
DAV:   4    -0.422040589688E+03    0.45198E-02   -0.25408E-02  9930   0.121E+00    0.459E-01
DAV:   5    -0.422038041651E+03    0.25480E-02   -0.59258E-03  9495   0.575E-01    0.107E-01
DAV:   6    -0.422037662814E+03    0.37884E-03   -0.22659E-03  9615   0.256E-01    0.849E-02
DAV:   7    -0.422037326161E+03    0.33665E-03   -0.70983E-04  8955   0.183E-01    0.365E-02
DAV:   8    -0.422037289472E+03    0.36689E-04   -0.28141E-04  9105   0.892E-02    0.458E-02
DAV:   9    -0.422037276499E+03    0.12973E-04   -0.95775E-05  8685   0.555E-02    0.253E-02
DAV:  10    -0.422037269489E+03    0.70101E-05   -0.33829E-05  6120   0.335E-02    0.107E-02
DAV:  11    -0.422037267596E+03    0.18926E-05   -0.54547E-06  5265   0.205E-02
   1 F= -.42203727E+03 E0= -.42203727E+03  d E =-.426733E-93

S15, as DFT relaxed it:
P1; a 6.457, b 6.740, c 11.984, α 77.7, β 76.6, γ 89.9
Cs 0.720 0.736 0.246
Cs 0.201 0.231 0.237
Cs 0.820 0.347 0.945
Cs 0.088 0.620 0.542
Po 0.707 0.948 0.763
Po 0.308 0.119 0.724
Po 0.612 0.154 0.457
Po 0.317 0.807 0.024
F 0.405 0.949 0.418
F 0.408 0.387 0.413
F 0.068 0.012 0.051
F 0.506 0.016 0.074
F 0.517 0.580 0.082
F 0.853 0.937 0.427
F 0.505 0.655 0.850
F 0.847 0.392 0.429
F 0.209 0.741 0.204
F 0.701 0.221 0.274
F 0.891 0.245 0.703
F 0.077 0.579 0.048
Cs has 5 to 12 F at 2.91–3.45 Å; Po has 1 to 5 F at 2.06–2.87 Å.

The relaxation of S15 on the coarser k-mesh, printed by the script:
step   energy/eV  volume/Å³  force/(eV/Å)  pressure/GPa  cycles
   1  -421.67362    520.891        1.0953        -0.798      12
   2  -421.65734    510.539        1.1905        -0.531      13
   3  -421.54568    505.127        1.6769         0.444      13
   4  -421.67013    507.381        0.8487         0.587      14
   5  -421.67576    510.661        0.6605        -0.361      12
   6  -421.65449    500.573        0.8913         0.651      13
   7  -421.56733    507.844        1.0365          0.37      12
   8  -421.69365    510.632        0.6623        -0.178      13
   9  -421.69513    511.278        0.8528         0.047      12
  10  -421.64164     505.93        1.0558         0.501      22
  11  -421.73322    506.055        0.5355        -0.128      12
  12  -421.75215    511.749        0.4867        -0.193      13
  13  -421.73396     507.53        0.6687         0.437      15
  14  -421.76315    507.486        0.4773        -0.034      11
  15     -421.78    507.634        0.3417         0.031      10
  16  -421.78856    507.821        0.2506         0.074      12
  17  -421.78726    509.248        0.2745        -0.059      13
  18  -421.79527    507.232        0.2055         0.017      10
  19  -421.79931    507.805        0.2903        -0.046      12
  20  -421.80552    507.627        0.1195         0.025      10
  21  -421.81432    507.036        0.1512          0.02      11
  22  -421.83149    503.809        0.3396         0.066      14
  23  -421.84547    501.352        0.2922         0.112      12
  24  -421.85846    500.871        0.3393        -0.079      11
  25  -421.87019    499.353        0.2602        -0.125      11
  26  -421.87875    497.274        0.1355        -0.029      12
  27  -421.88382    495.293        0.0703         0.056      11
  28  -421.88641    494.505        0.1292         0.028      11
  29  -421.88796    494.333        0.0592         0.004      11
  30  -421.88884      494.3        0.0514         0.027      11
  31  -421.88951    495.071        0.0213        -0.008      12
  32  -421.89002    494.734         0.025         0.011      11
  33  -421.89006     494.92        0.0199         0.004      12

VASP's OSZICAR for S15, on the final 4×4×2 k-mesh:
       N       E                     dE             d eps       ncg     rms          rms(c)
DAV:   1    -0.422003101578E+03   -0.42200E+03   -0.47265E+00  7496   0.174E+01    0.309E+00
DAV:   2    -0.421909783536E+03    0.93318E-01   -0.61843E-01  8688   0.862E+00    0.225E+00
DAV:   3    -0.421900992675E+03    0.87909E-02   -0.10216E-01  8848   0.223E+00    0.158E+00
DAV:   4    -0.421897523604E+03    0.34691E-02   -0.31321E-02  9000   0.169E+00    0.650E-01
DAV:   5    -0.421892137613E+03    0.53860E-02   -0.10370E-02  8888   0.108E+00    0.163E-01
DAV:   6    -0.421891990964E+03    0.14665E-03   -0.66984E-03  8712   0.511E-01    0.943E-02
DAV:   7    -0.421891688203E+03    0.30276E-03   -0.66218E-04  8440   0.228E-01    0.393E-02
DAV:   8    -0.421891574457E+03    0.11375E-03   -0.22299E-04  7728   0.116E-01    0.311E-02
DAV:   9    -0.421891537655E+03    0.36802E-04   -0.11739E-04  7392   0.897E-02    0.235E-02
DAV:  10    -0.421891534936E+03    0.27191E-05   -0.72663E-05  7120   0.519E-02    0.752E-03
DAV:  11    -0.421891534826E+03    0.11007E-06   -0.50424E-06  3992   0.238E-02
   1 F= -.42189153E+03 E0= -.42189153E+03  d E =-.160188E-20

S16, as DFT relaxed it:
P1; a 6.529, b 7.076, c 10.765, α 77.2, β 89.4, γ 89.9
Cs 0.709 0.274 0.746
Cs 0.199 0.738 0.764
Cs 0.698 0.670 0.050
Cs 0.214 0.352 0.467
Po 0.584 0.099 0.245
Po 0.175 0.927 0.267
Po 0.708 0.836 0.534
Po 0.210 0.178 0.972
F 0.483 0.018 0.591
F 0.481 0.618 0.561
F 0.981 0.992 0.930
F 0.424 0.981 0.919
F 0.434 0.409 0.940
F 0.927 0.033 0.579
F 0.453 0.384 0.226
F 0.932 0.612 0.560
F 0.193 0.272 0.773
F 0.712 0.745 0.730
F 0.738 0.792 0.304
F 0.974 0.388 0.965
Cs has 6 to 11 F at 2.92–3.38 Å; Po has 1 to 5 F at 2.07–3.01 Å.

The relaxation of S16 on the coarser k-mesh, printed by the script:
step   energy/eV  volume/Å³  force/(eV/Å)  pressure/GPa  cycles
   1  -421.68036     518.94        1.0737        -0.819      10
   2  -421.64837    508.614        1.4114        -0.598      10
   3  -421.67265    504.399        1.0017         0.319      14
   4  -421.68929    507.532        0.9392         0.073      13
   5  -421.63432    497.127        1.3193         0.387      16
   6  -421.71078    507.796        0.8777        -0.203      13
   7  -421.73023        508        0.5193         0.087      13
   8  -421.74023    508.581          0.98        -0.092      13
   9  -421.76541    505.346        0.4317        -0.156      12
  10  -421.74416    501.336        0.5369         0.117      16
  11  -421.76318     507.86        0.4271        -0.039      13
  12  -421.78269     503.86        0.3379        -0.043      12
  13  -421.78372    502.947        0.3351         0.181      12
  14  -421.79705    505.602         0.318        -0.192      12
  15  -421.79568    501.302        0.3655         0.203      10
  16   -421.8008    503.177        0.2676         0.003      12
  17  -421.79631    499.042        0.3466         0.156      18
  18  -421.81567    501.635        0.2239          0.06      13
  19   -421.8218    499.999        0.1552        -0.003      12
  20  -421.82951    499.591        0.0953         0.032      12
  21  -421.83964    497.709          0.16          0.13      10
  22  -421.85509     494.48        0.2673         0.054      11
  23  -421.86646    490.138        0.2463         0.178      12
  24  -421.87746    487.158        0.1165        -0.068      12
  25  -421.88249    484.974        0.1793        -0.075      10
  26  -421.88946     483.17        0.1285        -0.055      11
  27  -421.89791    478.452        0.1661         0.099      11
  28  -421.90872    474.395        0.2139         0.252      11
  29  -421.91398    470.147        0.3347         0.519      11
  30  -421.92084    474.228        0.6065         0.215      12
  31   -421.9435    473.423        0.1554         0.121      12
  32  -421.96149    472.082        0.1943          0.24      12
  33  -421.97549    473.464        0.1572         0.216      12
  34  -421.98571    475.248        0.1223        -0.071      12
  35  -421.98529    475.248        0.1224        -0.062      12
  36   -421.9656    465.797        0.2364         0.339      10
  37  -421.97648    474.677        0.3709         0.168      13
  38  -421.96599    473.361        0.4223         0.005      11
  39  -421.98188    474.326         0.302         0.001      11
  40  -421.96595    471.615        0.5409         0.199      13
  41  -421.98554    474.132        0.2774         0.102      11
  42   -421.9947    474.054        0.2153        -0.006      11
  43  -421.99737    474.642        0.1868         0.049      13
  44  -422.00169    474.534        0.1048         0.025      10
  45  -422.00348    474.236        0.1482         0.058      12
  46  -422.00793    474.848         0.109         0.046      11
  47  -422.01501    476.319        0.1481         0.003      12
  48  -422.02589    478.493        0.1954        -0.034      12
  49  -422.03257    481.344        0.2432        -0.059      12
  50  -422.03936    482.669        0.1388         0.036      12
  51  -422.04429    483.173        0.1267         0.008      12
  52  -422.04695    483.468         0.113        -0.021      12
  53  -422.04881    483.325        0.0702          0.01      11
  54  -422.05029    483.674        0.0578         0.041      11
  55  -422.05075    484.311        0.0597         0.018      11
  56  -422.05141    485.115        0.0493        -0.039      12
  57  -422.05231    484.842        0.0422         0.019      11
  58  -422.05332    484.863        0.0509         0.012      12
  59  -422.05385    484.402        0.0589          0.02      10
  60  -422.05432     484.41        0.0437         0.055      11
  61  -422.05463    484.977        0.0369         0.022      11
  62  -422.05462    485.387        0.0267        -0.045      12
  63  -422.05486    484.955        0.0165        -0.028      11

VASP's OSZICAR for S16, on the final 4×4×2 k-mesh:
       N       E                     dE             d eps       ncg     rms          rms(c)
DAV:   1    -0.422121467856E+03   -0.42212E+03   -0.36440E+00  7425   0.155E+01    0.276E+00
DAV:   2    -0.422074237681E+03    0.47230E-01   -0.45615E-01  9285   0.587E+00    0.209E+00
DAV:   3    -0.422063853084E+03    0.10385E-01   -0.67321E-02  9405   0.170E+00    0.124E+00
DAV:   4    -0.422060864776E+03    0.29883E-02   -0.23017E-02 10185   0.123E+00    0.483E-01
DAV:   5    -0.422058516618E+03    0.23482E-02   -0.46496E-03  9660   0.549E-01    0.111E-01
DAV:   6    -0.422058198541E+03    0.31808E-03   -0.25678E-03 10050   0.293E-01    0.814E-02
DAV:   7    -0.422057944799E+03    0.25374E-03   -0.52162E-04  8430   0.164E-01    0.283E-02
DAV:   8    -0.422057890767E+03    0.54032E-04   -0.20387E-04  7785   0.779E-02    0.324E-02
DAV:   9    -0.422057878848E+03    0.11919E-04   -0.82445E-05  7755   0.506E-02    0.187E-02
DAV:  10    -0.422057867858E+03    0.10989E-04   -0.14773E-05  4830   0.285E-02    0.532E-03
DAV:  11    -0.422057867732E+03    0.12657E-06   -0.50983E-06  5145   0.196E-02
   1 F= -.42205787E+03 E0= -.42205787E+03  d E =-.469299E-28

S27, as DFT relaxed it:
P1; a 6.377, b 6.378, c 12.775, α 99.1, β 103.5, γ 90.4
Cs 0.428 0.742 0.748
Cs 0.920 0.279 0.738
Cs 0.277 0.168 0.444
Cs 0.066 0.857 0.041
Po 0.790 0.476 0.247
Po 0.667 0.019 0.242
Po 0.524 0.293 0.953
Po 0.828 0.726 0.533
F 0.064 0.495 0.559
F 0.609 0.490 0.550
F 0.249 0.082 0.898
F 0.291 0.528 0.936
F 0.741 0.528 0.933
F 0.099 0.941 0.587
F 0.447 0.280 0.786
F 0.601 0.936 0.581
F 0.556 0.999 0.062
F 0.782 0.019 0.421
F 0.899 0.744 0.700
F 0.745 0.080 0.902
Cs has 6 or 12 F at 2.88–3.44 Å; Po has 0 to 5 F at 2.06–2.23 Å.

The relaxation of S27 on the coarser k-mesh, printed by the script:
step   energy/eV  volume/Å³  force/(eV/Å)  pressure/GPa  cycles
   1  -422.05672    509.151        0.8659        -0.983      12
   2  -422.05766    499.029        1.0021         -0.73      11
   3  -422.08173    488.126        0.8005         0.475      12
   4  -422.11973    488.048        0.4755         0.764      12
   5  -422.11801    503.556        0.4907        -0.127      12
   6   -422.1183    498.845        0.5141        -0.348      13
   7  -422.15361    493.991        0.5367        -0.209      13
   8  -422.16109    492.948        0.4545         0.263      12
   9  -422.17158    494.008        0.2641         0.086      11
  10  -422.17097    495.876        0.4079        -0.247      11
  11  -422.17805    493.895        0.1469         0.015      12
  12  -422.16939        494        0.3367        -0.097      11
  13  -422.18017    493.847        0.0972        -0.015      11
  14  -422.18085    493.939         0.082         0.049      10
  15  -422.18146    495.244        0.0473         0.035      11
  16  -422.18038     498.11        0.0541        -0.191      12
  17  -422.18236    495.666        0.0608         -0.06      12
  18  -422.18265    495.365        0.0342        -0.042      11
  19  -422.18292    494.776        0.0321        -0.031      12
  20  -422.18294    493.714        0.0257        -0.062      11
  21  -422.12845    476.527        0.1589          0.81      12
  22  -422.18262    492.529        0.0178         0.049      13
  23  -422.18282    492.917        0.0191         0.075      14
  24  -422.14431    507.351        0.2451        -0.583      14
  25   -422.1832     494.43        0.0141        -0.045      12
  26  -422.18318     493.88        0.0129         0.003      14
  27  -421.94982     493.88        0.1394          0.11      12
  28  -421.94198    503.802        0.1539        -0.317      12
  29  -421.93477    495.636        0.3582         -0.14      12
  30  -421.94807    494.433        0.2033         0.031      11
  31  -421.85356     493.88        0.1942         0.159      11
  32  -421.85007    503.801        0.2261        -0.272      12
  33  -421.84581    496.384        0.4012        -0.128      10
  34  -421.86769    495.797        0.2548        -0.002      12
  35  -421.89541    502.011        0.5116        -0.192      11
  36  -421.88829    511.237        0.4491        -0.673      12
  37  -421.93878     504.51         0.226        -0.189      10
  38  -421.93618    497.955        0.4026         0.025      12
  39  -421.95307     499.16        0.1189        -0.057      11
  40  -421.95024    496.515          0.21         0.104      11
  41  -421.95579    498.927        0.1498         0.032      12
  42  -421.95515    496.882        0.1193         0.071      11
  43  -421.95788     498.23        0.0451         0.015      14
  44  -421.95856     497.91        0.0653         0.038      10
  45  -421.95965    498.676        0.0676         -0.01      11
  46  -421.96043    499.135        0.0493        -0.062      11
  47  -421.96105    498.682        0.0365        -0.035      10
  48  -421.96108    497.853        0.0303          0.01      12
  49  -421.96144    498.014        0.0286         0.034      11
  50  -421.96128    499.567        0.0392        -0.034      13
  51  -421.96158     499.13        0.0152        -0.034      12
  52  -421.96138     499.13        0.0133        -0.038      11
  53  -421.94418    489.213        0.1977         0.488      10
  54  -421.96098    497.498        0.0544         0.014      13
  55  -421.96115    497.489        0.0376         0.057      11
  56  -421.96132    497.692        0.0243         0.049      11
  57  -421.96146    498.368         0.024         0.015      13
  58  -421.96137    498.215        0.0208         0.009      11
  59  -421.96148    498.369        0.0156         0.031      13

VASP's OSZICAR for S27, on the final 4×4×2 k-mesh:
       N       E                     dE             d eps       ncg     rms          rms(c)
DAV:   1    -0.422006820354E+03   -0.42201E+03   -0.38400E+00  7155   0.152E+01    0.265E+00
DAV:   2    -0.421980027745E+03    0.26793E-01   -0.44636E-01  9735   0.548E+00    0.209E+00
DAV:   3    -0.421967390183E+03    0.12638E-01   -0.60048E-02  9870   0.184E+00    0.111E+00
DAV:   4    -0.421964814916E+03    0.25753E-02   -0.22585E-02  9900   0.130E+00    0.543E-01
DAV:   5    -0.421962440232E+03    0.23747E-02   -0.36951E-03  9675   0.469E-01    0.165E-01
DAV:   6    -0.421961814655E+03    0.62558E-03   -0.30031E-03  9930   0.371E-01    0.812E-02
DAV:   7    -0.421961523389E+03    0.29127E-03   -0.71882E-04  9240   0.174E-01    0.344E-02
DAV:   8    -0.421961489683E+03    0.33706E-04   -0.21776E-04  8715   0.672E-02    0.412E-02
DAV:   9    -0.421961482819E+03    0.68635E-05   -0.57108E-05  8160   0.409E-02    0.190E-02
DAV:  10    -0.421961476317E+03    0.65020E-05   -0.16986E-05  4890   0.263E-02    0.552E-03
DAV:  11    -0.421961477345E+03   -0.10279E-05   -0.47908E-06  5310   0.213E-02
   1 F= -.42196148E+03 E0= -.42196148E+03  d E =-.566098E-46

S28, as DFT relaxed it:
P1; a 6.389, b 6.646, c 11.953, α 103.2, β 90.8, γ 91.2
Cs 0.578 0.486 0.227
Cs 0.083 0.965 0.234
Cs 0.057 0.348 0.924
Cs 0.588 0.120 0.534
Po 0.774 0.783 0.737
Po 0.336 0.650 0.713
Po 0.576 0.901 0.013
Po 0.086 0.556 0.447
F 0.311 0.774 0.416
F 0.856 0.772 0.425
F 0.349 0.132 0.048
F 0.344 0.684 0.041
F 0.795 0.686 0.049
F 0.309 0.322 0.403
F 0.566 0.958 0.189
F 0.859 0.312 0.394
F 0.898 0.487 0.628
F 0.661 0.080 0.849
F 0.082 0.508 0.270
F 0.814 0.127 0.068
Cs has 5 or 12 F at 2.90–3.54 Å; Po has 2 or 5 F at 2.05–3.56 Å.

The relaxation of S28 on the coarser k-mesh, printed by the script:
step   energy/eV  volume/Å³  force/(eV/Å)  pressure/GPa  cycles
   1  -421.86179    509.637        1.0538        -0.904      11
   2  -421.88256    499.496        0.9826        -0.528      11
   3  -421.92229    493.293        0.5295         0.261      12
   4  -421.96432    492.778         0.617          0.33      13
   5  -421.93659    490.521        1.0491        -0.367      13
   6  -421.99583    499.487        0.5356        -0.115      13
   7  -421.96852    491.824        0.6353        -0.364      12
   8  -422.04082    493.279        0.4717        -0.136      13
   9  -422.04855    491.483        0.2338        -0.064      13
  10  -422.05752    492.233        0.2094         0.007      11
  11  -422.05889    493.976        0.2035        -0.238      12
  12  -422.06818    491.657        0.1421        -0.022      11
  13  -422.06549    491.181        0.2956         0.052      13
  14  -422.07563    489.891        0.2536        -0.054      11
  15  -422.07815    489.037        0.2076         0.031      12
  16  -422.08556    489.692        0.1156        -0.028      12
  17  -422.08705    488.064        0.1701         -0.03      11
  18  -422.09306    487.116        0.0579        -0.018      12
  19  -422.09654    486.939         0.084        -0.068      12
  20   -422.0999    484.615        0.0568         0.022      10
  21  -422.10038    485.335        0.0662        -0.023      11
  22  -422.10144    485.328         0.041        -0.073      13
  23  -422.10243    483.634         0.086         0.012      12
  24  -422.10309    483.155         0.049          0.01      11
  25  -422.10383    483.977         0.055         0.018      11
  26  -422.10503    484.837        0.0627        -0.037      12
  27   -422.1094    485.238        0.0785        -0.042      12
  28  -422.11565    485.873        0.1387             0      10
  29  -422.11775    487.363        0.1578         0.027      12
  30  -422.12356    487.847        0.0735         0.006      13
  31  -422.12354    487.847        0.0748         0.012      12
  32  -422.09626    497.662        0.3692        -0.582      13
  33  -422.10283    491.386        0.5502        -0.072      12
  34   -422.1161    492.585        0.3348        -0.058      11
  35  -422.11516    489.919        0.2966        -0.024      12
  36  -422.12012    493.159        0.2418          -0.1      12
  37  -422.10966    489.814        0.3867         0.065      11
  38  -422.11143    493.957         0.225        -0.081      14
  39  -422.12383    492.182        0.1433        -0.036      13
  40  -422.12951    491.642        0.0902        -0.018      11
  41  -422.13015    490.367        0.0785         -0.03      12
  42  -422.13097    490.728        0.0472         0.021      11
  43  -422.13118      492.1        0.0457        -0.016      12
  44   -422.1319    491.682        0.0453         -0.02      12
  45  -422.13222    491.798        0.0286         -0.01      11
  46  -422.13285    491.997        0.0201        -0.006      11
  47  -422.13352    493.622        0.0351        -0.053      12
  48  -422.13407    492.599        0.0209        -0.004      13
  49  -422.13444    492.103        0.0237         0.019      13
  50  -422.13506     491.93        0.0249          0.03      10
  51  -422.13515    492.622        0.0312        -0.036      11
  52  -422.13537    492.335        0.0316        -0.015      10
  53  -422.13546     492.29        0.0174         0.003      11
  54  -421.79794     492.29        0.8858         0.149      11
  55  -421.78399    502.195        0.8786        -0.248      12
  56  -421.78761    494.606        1.1289         0.059      12
  57  -421.85109    493.293        0.7403        -0.029      12
  58  -421.86198    496.273        0.4964         0.305      12
  59  -421.88269    499.155        0.4624         -0.18      11
  60  -421.85068    499.274        0.6129        -0.159      12
  61  -421.86749    493.153        0.9662         0.274      12
  62  -421.88281    499.382        0.5368         -0.07      13
  63  -421.90464    494.717        0.3159         0.151      12
  64  -421.89204    496.348        0.4833        -0.027      12
  65  -421.91494    497.862        0.2744        -0.041      11
  66  -421.91804    497.845        0.2735         0.022      11
  67   -421.9247    495.729        0.1854         -0.05      11
  68  -421.92634    497.002        0.1064         0.053      10
  69  -421.92957    496.418        0.0727        -0.008      10
  70  -421.93082    496.412        0.0587         0.038      10
  71  -421.93227      497.1        0.0546        -0.039      12
  72  -421.93573    496.145        0.0652        -0.061      11
  73   -421.9405    496.214        0.0798         -0.09      11
  74  -421.94734    495.105        0.0904        -0.199      12
  75  -421.95593    492.652        0.1265        -0.174      12
  76  -421.96424    490.009        0.2096        -0.171      11
  77  -421.97952    487.965        0.1702         0.027      10
  78  -421.99434    485.601        0.1418          0.05      11
  79  -422.00478    484.708         0.097         0.127      10
  80  -422.01085    488.735        0.1397         0.019      11
  81  -422.01768    489.198        0.2143         0.037      11
  82  -422.02482    490.496        0.1073        -0.094      11
  83  -422.02895    491.175        0.0596        -0.028      10
  84   -422.0319    492.405        0.0659        -0.018      11
  85  -422.03293    492.512        0.0401          0.04      11
  86  -422.03343    493.107        0.0333         0.016      12
  87  -422.03348    493.978        0.0206        -0.023      12
  88  -422.03359    493.905        0.0086        -0.044      13

VASP's OSZICAR for S28, on the final 4×4×2 k-mesh:
       N       E                     dE             d eps       ncg     rms          rms(c)
DAV:   1    -0.422092168159E+03   -0.42209E+03   -0.37791E+00  7410   0.157E+01    0.276E+00
DAV:   2    -0.422052388814E+03    0.39779E-01   -0.48165E-01  9585   0.579E+00    0.206E+00
DAV:   3    -0.422038449088E+03    0.13940E-01   -0.75355E-02  9750   0.196E+00    0.106E+00
DAV:   4    -0.422034867914E+03    0.35812E-02   -0.23697E-02  9825   0.122E+00    0.466E-01
DAV:   5    -0.422032604882E+03    0.22630E-02   -0.41348E-03  9495   0.473E-01    0.139E-01
DAV:   6    -0.422032062474E+03    0.54241E-03   -0.22247E-03  9900   0.282E-01    0.803E-02
DAV:   7    -0.422031771262E+03    0.29121E-03   -0.75398E-04  9510   0.188E-01    0.379E-02
DAV:   8    -0.422031725691E+03    0.45571E-04   -0.27143E-04  8445   0.849E-02    0.448E-02
DAV:   9    -0.422031716115E+03    0.95761E-05   -0.93022E-05  8670   0.547E-02    0.227E-02
DAV:  10    -0.422031709069E+03    0.70461E-05   -0.23916E-05  5955   0.293E-02    0.769E-03
DAV:  11    -0.422031710099E+03   -0.10303E-05   -0.38985E-06  5130   0.203E-02
   1 F= -.42203171E+03 E0= -.42203171E+03  d E =-.164873-110
